# Phonons of CuBr2 in DFT: CuBPbBr7

Calculated with VASP (r²SCAN+rVV10) and phonopy.

## The displacements

| Run | Atom | Displacement (Å) | Energy above the undisplaced cell (meV) | Restoring force over displacement (eV/Å²) | Electronic steps |
| --- | --- | --- | --- | --- | --- |
| 1 | Cu 1 | −0.0130 −0.0100 0.0115 | 0.61 | 3.209 | 23 |
| 2 | Cu 1 | −0.0134 −0.0096 −0.0113 | 1.59 | 8.065 | 20 |
| 3 | Br 13 | −0.0130 −0.0100 0.0115 | 0.57 | 2.931 | 20 |
| 4 | Br 13 | −0.0134 −0.0096 −0.0113 | 1.18 | 5.715 | 20 |
| 5 | Br 13 | 0.0130 0.0100 −0.0115 | 0.58 | 2.923 | 20 |
| 6 | Br 13 | 0.0134 0.0096 0.0113 | 1.14 | 6.048 | 20 |
| 7 | Cu 1 | 0.0130 0.0100 −0.0115 | 0.61 | 3.209 | 20 |
| 8 | Cu 1 | 0.0134 0.0096 0.0113 | 1.60 | 8.065 | 21 |

## The run that the report quotes

```
DAV:  14    -0.455149894100E+03   -0.87032E-03   -0.53256E-03  7552   0.607E-01    0.342E-01
DAV:  15    -0.455150833918E+03   -0.93982E-03   -0.21460E-03  8432   0.144E-01    0.178E-01
DAV:  16    -0.455150854338E+03   -0.20420E-04   -0.27309E-04  8144   0.134E-01    0.504E-02
DAV:  17    -0.455150820287E+03    0.34050E-04   -0.19449E-04  8940   0.442E-02    0.436E-02
DAV:  18    -0.455150823933E+03   -0.36452E-05   -0.43426E-05  7688   0.366E-02    0.284E-02
DAV:  19    -0.455150836044E+03   -0.12112E-04   -0.42241E-06  5504   0.101E-02    0.660E-03
DAV:  20    -0.455150835203E+03    0.84170E-06   -0.24908E-06  4624   0.833E-03
   1 F= -.45515084E+03 E0= -.45515084E+03  d E =-.115612E-10  mag=    11.9999
```

```
  FREE ENERGIE OF THE ION-ELECTRON SYSTEM (eV)
  ---------------------------------------------------
  free  energy   TOTEN  =      -455.15083520 eV

  energy  without entropy=     -455.15083520  energy(sigma->0) =     -455.15083520
 POSITION                                       TOTAL-FORCE (eV/Angst)
 -----------------------------------------------------------------------------------
     -0.01340     -0.00960     -0.01132         0.074215      0.090197      0.120571
      0.00000     -3.50360      0.00000         0.004644     -0.013236      0.007542
      0.00000     -7.00720      0.00000         0.004650     -0.004130      0.007590
     -3.53803     -8.75900     -0.03859        -0.001272     -0.002468     -0.000209
     -3.53803    -12.26260     -0.03859        -0.005274      0.002886      0.001340
     -3.53803     -5.25540     -0.03859        -0.000255     -0.000307      0.000110
     -7.07606     -7.00720     -0.07719        -0.000776      0.004822     -0.000555
     -7.07606    -10.51080     -0.07719        -0.001673     -0.000364     -0.000176
     -7.07606    -14.01440     -0.07719        -0.000776     -0.004256     -0.000550
    -10.61410    -15.76620     -0.11578        -0.000268     -0.000306      0.000128
    -10.61410     -8.75900     -0.11578        -0.005208     -0.006193      0.001312
    -10.61410    -12.26260     -0.11578        -0.001277      0.006621     -0.000211
     -7.61907     -7.00720      4.57241        -0.026785     -0.049644     -0.049674
     -7.61907    -10.51080      4.57241        -0.000151      0.001283     -0.000004
     -7.61907    -14.01440      4.57241        -0.011039      0.008065     -0.016751
     -4.33865    -10.51080     -1.50989         0.001417     -0.000236      0.001090
     -4.33865     -3.50360     -1.50989         0.001181      0.000649      0.001333
     -4.33865     -7.00720     -1.50989         0.000632     -0.000226      0.001374
     -7.87668     -8.75900     -1.54849         0.001140      0.000230      0.001445
     -7.87668    -12.26260     -1.54849         0.001324      0.000061      0.001804
     -7.87668    -15.76620     -1.54849         0.001017      0.000106      0.001393
    -11.41471    -17.51800     -1.58708         0.001113      0.000728      0.000642
    -11.41471    -10.51080     -1.58708         0.002780     -0.000441      0.001306
    -11.41471    -14.01440     -1.58708         0.000121      0.000168      0.000676
     -9.81348    -14.01440      1.35552        -0.000580      0.000172     -0.001289
     -9.81348    -17.51800      1.35552        -0.000040      0.000234     -0.001320
     -9.81348    -10.51080      1.35552         0.000310     -0.000243     -0.001313
     -6.53306     -7.00720     -4.72678        -0.012345      0.007676     -0.019367
     -6.53306    -10.51080     -4.72678        -0.001226      0.001233     -0.002355
     -6.53306    -14.01440     -4.72678        -0.025949     -0.043890     -0.047750
     -2.73742    -10.51080      1.43270         0.001657     -0.000451     -0.001081
     -2.73742     -3.50360      1.43270        -0.000114      0.001135     -0.002008
     -2.73742     -7.00720      1.43270        -0.001113     -0.000252     -0.001966
     -6.27545     -8.75900      1.39411         0.000093      0.000457     -0.000850
     -6.27545    -12.26260      1.39411        -0.000089     -0.000177     -0.001225
     -6.27545     -5.25540      1.39411        -0.000084      0.000095     -0.001001
 -----------------------------------------------------------------------------------
    total drift:                               -0.000835     -0.002872     -0.000237
```

## Frequencies at the wave vectors that the supercell holds, in THz

(0.000, 0.250, 0.500): 1.15 1.16 1.42 1.85 3.09 3.17 5.22 6.56 7.30

(0.000, 0.500, 0.000): 1.28 1.34 1.89 2.13 3.26 3.41 5.33 6.57 7.21

(−0.333, 0.167, −0.333): 1.46 1.63 1.85 2.14 3.38 4.19 5.08 6.61 7.24

(0.333, 0.333, 0.333): 1.50 1.93 2.24 2.90 3.62 4.03 5.16 6.63 7.17

(−0.333, −0.083, 0.167): 1.53 1.76 2.21 2.53 3.59 3.99 5.08 6.64 7.30

Further known sources of error: the electrons' incomplete convergence.
